# Thermal expansion and heat capacity: Na3LiGa2Cu3Ag3I12, polymorph S110

The nominal charges in Na3LiGa2Cu3Ag3I12 are Na +1, Li +1, Ga +1, Cu +1, Ag +1 and I -1.

Thermal expansion and heat capacity of polymorph S110, from harmonic phonons in the learned potential
| At 300 K | Value | Error bar | The bar covers |
| --- | --- | --- | --- |
| Volume expansion, first order (10⁻⁶/K) | 73.2 | ±21.8 | supercell, mesh and strain; the two theories |
| Volume expansion, quasi-harmonic over volume (10⁻⁶/K) | 94.9 | ±24.9 | the two theories; the fit's range |
| Grüneisen parameter, αBV/Cv | 1.29 | ±0.38 | supercell, mesh and strain; the two theories |
| Cp (J/(K mol of atoms)) | 25.26 | ±0.48 | supercell, mesh and strain; the expansion's bar |
| Vibrational entropy (J/(K mol of atoms)) | 50.72 | ±0.01 | supercell, mesh and strain |
| Static bulk modulus (GPa) | 23.0 | ±0.1 | supercell, mesh and strain |
| Bulk modulus, quasi-harmonic over volume (GPa) | 18.1 | ±0.8 | the fit's range |
| Cp (J/(g K)) | 0.269 | ±0.005 | supercell, mesh and strain; the expansion's bar |
| Debye temperature of the hot limit, from the mean square frequency (K) | 190 | not calculated | nothing |

Linear expansion of S110 at 300 K, to first order (10⁻⁶/K)
| Run | Along a | Along b | Along c | Least principal value | Middle | Greatest |
| --- | --- | --- | --- | --- | --- | --- |
| Main | 33.9 | 22.6 | 19.7 | 13.1 | 21.3 | 38.8 |
| Repeated with other settings | 36.9 | 21.9 | 17.9 | 13.6 | 19.5 | 38.7 |

Against temperature
| T (K) | Volume expansion, first order (10⁻⁶/K) | Volume expansion, quasi-harmonic over volume (10⁻⁶/K) | Cp, first order (J/(g K)) | Bulk modulus, quasi-harmonic over volume (GPa) |
| --- | --- | --- | --- | --- |
| 100 | 60.8 | 67.7 | 0.228 | 21.2 |
| 200 | 70.9 | 84.5 | 0.260 | 19.7 |
| 300 | 73.2 | 94.9 | 0.269 | 18.1 |
| 400 | 73.9 | 106.0 | 0.275 | 16.4 |
| 600 | 74.5 | none | 0.282 | none |

Sources of the error bar on the first-order volume expansion of S110, added in quadrature
| Source | Arithmetic | Change (10⁻⁶/K) |
| --- | --- | --- |
| supercell, mesh and strain | 71.77 − 73.15 | −1.38 |
| the two theories | 94.90 − 73.15 | 21.75 |

Limits and warnings
No bar covers anharmonicity beyond the quasi-harmonic level or the functional's error.
For these phonons DFT's structure of S110 was relaxed afresh in the learned potential, which changed it by −0.4% in volume and up to 0.40 Å in an atom's place. The phonons are those of the result, which can differ from the search's structure too.
In S110 46% of the rms force at 300 K isn't harmonic, so its values at that temperature and above are rough.
For Li in S110 47% of the rms force isn't harmonic at 100 K, so that element's motion is rough from there.
No separate long-range electric term is added to the phonons, so the splitting of longitudinal from transverse optical modes is missing at Γ and rough near it.
Values above room temperature assume that the phase survives.

Wall time and hardware
The relaxation and the phonons at rest, under strain and at each volume, with their tests, in the learned potential, for S110 (24 atoms in the cell): 39 s on one H100 and 20 CPU cores, both shared with up to five other calculations.




